# The filling of voids for S1: LuGa2W3

Its self-consistent runs, the preliminary ones and those for corrections included. Energies and band edges depend on the cutoff and k-points, and different programs and functionals share no zero
| Program | Functional | Cutoff (eV) | Cell | Å³/atom | k-points | Energy (eV) | Pressure (GPa) | Largest force (eV/Å) |
| --- | --- | --- | --- | --- | --- | --- | --- | --- |
| VASP | r2scan+rvv10 (spin) | 500 | Lu4W12Ga8 | 17.092 | 6 | −880.38790 |  | 0.1400 |
| VASP | r2scan+rvv10 | 600 | Lu4W12Ga8 | 17.142 | 10 | −880.52554 | −0.072 | 0.0112 |
| VASP | r2scan+rvv10 (spin) | 500 | Lu4W12Ga8H2 | 15.978 | 6 | −886.96602 |  | 0.2320 |
| VASP | r2scan+rvv10 | 600 | Lu4W12Ga8H2 | 15.952 | 10 | −887.16759 | −0.080 | 0.0115 |
| VASP | r2scan+rvv10 (spin) | 500 | Lu4W12Ga8H2 | 15.982 | 7 | −886.96590 |  | 0.2685 |
| VASP | r2scan+rvv10 | 600 | Lu4W12Ga8H2 | 15.948 | 13 | −887.16701 | 0.009 | 0.0117 |
| VASP | r2scan+rvv10 (spin) | 500 | Lu4W12Ga8H2 | 15.952 | 6 | −886.96847 |  | 0.2346 |
| VASP | r2scan+rvv10 | 600 | Lu4W12Ga8H2 | 15.905 | 21 | −887.31004 | −0.020 | 0.0060 |
| VASP | r2scan+rvv10 (spin) | 500 | Lu4W12Ga8H2 | 15.905 | 21 | −887.13275 |  | 0.0377 |
| VASP | r2scan+rvv10 | 500 | Lu4W12Ga8H2 | 15.905 | 21 | −887.13270 |  | 0.0345 |
| VASP | r2scan+rvv10 | 600 | Lu4W12Ga8H2 | 15.905 | 39 | −887.25556 | 0.077 | 0.0444 |
| VASP | r2scan+rvv10 (spin) | 500 | Lu2Ga4 | 18.688 | 12 | −122.42933 |  | 0.1951 |
| VASP | r2scan+rvv10 | 600 | Lu2Ga4 | 18.732 | 20 | −122.44531 | −0.055 | 0.0190 |
| VASP | r2scan+rvv10 (spin) | 500 | Lu2Ga4 | 18.732 | 51 | −122.48053 |  | 0.0855 |
| VASP | r2scan+rvv10 | 500 | Lu2Ga4 | 18.732 | 51 | −122.48053 |  | 0.0854 |
| VASP | r2scan+rvv10 | 600 | Lu2Ga4 | 18.732 | 89 | −122.47660 | 0.104 | 0.0755 |
| VASP | r2scan+rvv10 (spin) | 500 | Lu1Ga3 | 17.895 | 8 | −72.29747 |  | 0.0000 |
| VASP | r2scan+rvv10 | 600 | Lu1Ga3 | 17.903 | 10 | −72.23494 | 0.005 | 0.0000 |
| VASP | r2scan+rvv10 | 600 | Lu1Ga3 | 17.903 | 70 | −72.35551 | −0.109 | 0.0000 |
| VASP | r2scan+rvv10 (spin) | 500 | Lu6H18 | 8.564 | 7 | −302.17105 |  | 0.1257 |
| VASP | r2scan+rvv10 | 600 | Lu6H18 | 8.528 | 7 | −302.26676 | −0.001 | 0.0093 |
| VASP | r2scan+rvv10 | 600 | Lu6H18 | 8.528 | 24 | −302.25427 | 0.160 | 0.0339 |
| VASP | r2scan+rvv10 | 600 | Lu6H18 | 8.528 | 19 | −302.25400 | 0.136 | 0.0313 |
| VASP | r2scan+rvv10 | 600 | Lu4W12Ga8H2 | 15.905 | 39 | −887.25547 | −0.506 | 0.0297 |
